# A search for the whole electrode reaction for S1: Mg5Sb4S2O9

Its self-consistent runs, the preliminary ones and those for corrections included. Energies and band edges depend on the cutoff and k-points, and different programs and functionals share no zero
| Program | Functional | Cutoff (eV) | Cell | Å³/atom | k-points | Energy (eV) | Pressure (GPa) | Largest force (eV/Å) |
| --- | --- | --- | --- | --- | --- | --- | --- | --- |
| VASP | r2scan+rvv10 (spin) | 500 | Mg1O1 | 9.263 | 16 | −15.89598 |  | 0.0000 |
| VASP | r2scan+rvv10 | 600 | Mg1O1 | 9.173 | 16 | −15.89379 | 0.041 | 0.0000 |
| VASP | r2scan+rvv10 | 600 | Mg1O1 | 9.173 | 47 | −15.89402 | 0.042 | 0.0000 |
| VASP | r2scan+rvv10 (spin) | 500 | Sb8S12 | 25.811 | 8 | −302.90917 |  | 0.1090 |
| VASP | r2scan+rvv10 | 600 | Sb8S12 | 24.870 | 4 | −302.88710 | −0.017 | 0.0060 |
| VASP | r2scan+rvv10 | 600 | Sb8S12 | 24.870 | 15 | −302.95019 | 0.027 | 0.0529 |
| VASP | r2scan+rvv10 (spin) | 500 | Mg4Sb8O16 | 15.413 | 6 | −365.61494 |  | 0.0663 |
| VASP | r2scan+rvv10 | 600 | Mg4Sb8O16 | 15.085 | 5 | −365.66373 | −0.012 | 0.0119 |
| VASP | r2scan+rvv10 | 600 | Mg4Sb8O16 | 15.085 | 12 | −365.66683 | −0.024 | 0.0087 |
| VASP | r2scan+rvv10 (spin) | 500 | Li2O1 | 7.961 | 16 | −19.90133 |  | 0.0000 |
| VASP | r2scan+rvv10 | 600 | Li2O1 | 7.968 | 10 | −19.90801 | 0.002 | 0.0000 |
| VASP | r2scan+rvv10 | 600 | Li2O1 | 7.968 | 35 | −19.90823 | 0.003 | 0.0000 |
| VASP | r2scan+rvv10 (spin) | 500 | Li2S1 | 15.193 | 10 | −20.48585 |  | 0.0000 |
| VASP | r2scan+rvv10 | 600 | Li2S1 | 15.218 | 8 | −20.48852 | 0.004 | 0.0000 |
| VASP | r2scan+rvv10 | 600 | Li2S1 | 15.218 | 22 | −20.49586 | −0.152 | 0.0000 |
| VASP | r2scan+rvv10 (spin) | 500 | Li6Sb2 | 19.622 | 8 | −80.78822 |  | 0.0083 |
| VASP | r2scan+rvv10 | 600 | Li6Sb2 | 19.626 | 8 | −80.82006 | −0.002 | 0.0026 |
| VASP | r2scan+rvv10 | 600 | Li6Sb2 | 19.626 | 24 | −80.86801 | −0.195 | 0.0036 |
